# A search for the whole electrode reaction for S52: Sn5PbCO4

Its self-consistent runs, the preliminary ones and those for corrections included. Energies and band edges depend on the cutoff and k-points, and different programs and functionals share no zero
| Program | Functional | Cutoff (eV) | Cell | Å³/atom | k-points | Energy (eV) | Pressure (GPa) | Largest force (eV/Å) |
| --- | --- | --- | --- | --- | --- | --- | --- | --- |
| VASP | r2scan+rvv10 (spin) | 500 | Sn2O4 | 12.091 | 15 | −83.33456 |  | 0.0493 |
| VASP | r2scan+rvv10 | 600 | Sn2O4 | 12.022 | 12 | −83.33614 | −0.017 | 0.0026 |
| VASP | r2scan+rvv10 | 600 | Sn2O4 | 12.022 | 42 | −83.34061 | 0.068 | 0.0047 |
| VASP | r2scan+rvv10 (spin) | 500 | C3Li4 | 9.617 | 24 | −46.45957 |  | 0.2108 |
| VASP | r2scan+rvv10 | 600 | C3Li4 | 9.740 | 20 | −46.55154 | −0.030 | 0.0244 |
| VASP | r2scan+rvv10 | 600 | C3Li4 | 9.740 | 93 | −46.55101 | −0.198 | 0.0260 |
| VASP | r2scan+rvv10 (spin) | 500 | Li2O1 | 7.961 | 16 | −19.90133 |  | 0.0000 |
| VASP | r2scan+rvv10 | 600 | Li2O1 | 7.968 | 10 | −19.90801 | 0.002 | 0.0000 |
| VASP | r2scan+rvv10 | 600 | Li2O1 | 7.968 | 35 | −19.90823 | 0.003 | 0.0000 |
| VASP | r2scan+rvv10 (spin) | 500 | Li30Pb8 | 19.322 | 3 | −579.78256 |  | 0.0607 |
| VASP | r2scan+rvv10 | 600 | Li30Pb8 | 19.120 | 4 | −580.10909 | 0.016 | 0.0137 |
| VASP | r2scan+rvv10 | 600 | Li30Pb8 | 19.120 | 8 | −580.08056 | −0.078 | 0.0127 |
| VASP | r2scan+rvv10 (spin) | 500 | Li30Sn8 | 18.597 | 3 | −331.44026 |  | 0.0496 |
| VASP | r2scan+rvv10 | 600 | Li30Sn8 | 18.605 | 4 | −331.71199 | 0.066 | 0.0054 |
| VASP | r2scan+rvv10 | 600 | Li30Sn8 | 18.605 | 8 | −331.67441 | −0.019 | 0.0123 |
| VASP | r2scan+rvv10 (spin) | 500 | Li16O8 | 7.962 | 12 | −159.20865 |  | 0.0279 |
| VASP | r2scan+rvv10 | 600 | Li16O8 | 7.965 | 8 | −159.26018 | −0.021 | 0.0316 |
| VASP | r2scan+rvv10 | 600 | Li16O8 | 7.965 | 27 | −159.26097 | −0.023 | 0.0314 |
| VASP | r2scan+rvv10 (spin) | 500 | Li7Pb2 | 18.261 | 7 | −142.82864 |  | 0.0860 |
| VASP | r2scan+rvv10 | 600 | Li7Pb2 | 18.223 | 12 | −143.01987 | 0.018 | 0.0057 |
| VASP | r2scan+rvv10 | 600 | Li7Pb2 | 18.223 | 44 | −142.94920 | −0.070 | 0.0196 |
| VASP | r2scan+rvv10 (spin) | 500 | Li14Sn4 | 17.565 | 8 | −161.37036 |  | 0.0794 |
| VASP | r2scan+rvv10 | 600 | Li14Sn4 | 17.584 | 11 | −161.52175 | −0.001 | 0.0246 |
| VASP | r2scan+rvv10 | 600 | Li14Sn4 | 17.584 | 33 | −161.52746 | −0.137 | 0.0594 |
